# Searches of neighbouring compositions: GdHoScSnBr11

DFT here is VASP in r²SCAN+rVV10. “The potential” is a learned interatomic potential.

ScBr4, as DFT relaxed it:
C2/m; a 6.695, b 11.543, c 9.436, α 90.0, β 100.4, γ 90.0
Sc 4g 0.500 0.832 0.000
Br 4i 0.396 0.000 0.163
Br 8j 0.364 0.677 0.165
Br 4i 0.161 0.000 0.474
Sc has 6 Br at 2.64–2.65 Å; Br–Br contacts of 2.29 Å.

The relaxation of ScBr4 on the coarser k-mesh, printed by the script:
step   energy/eV  volume/Å³  force/(eV/Å)  pressure/GPa  cycles
   1  -146.77715    376.843        0.0949        -0.141      10
   2  -146.78739    369.332        0.1022        -0.012      13
   3  -146.80358    361.309        0.3263        -0.089      11
   4  -146.80188    358.634        0.1805         0.126      12
   5  -146.81115    359.694        0.0745         0.003      12
   6  -146.81202    358.805        0.0608         0.016      10
   7  -146.81282    358.661        0.0228         0.004       9
   8  -146.81279    358.532        0.0058         0.008      10

VASP's OSZICAR for ScBr4, on the final 4×4×3 k-mesh:
       N       E                     dE             d eps       ncg     rms          rms(c)
DAV:   1    -0.147125714435E+03   -0.14713E+03   -0.24458E+00  3112   0.168E+01    0.271E+00
DAV:   2    -0.146803078907E+03    0.32264E+00   -0.56925E-01  3320   0.130E+01    0.466E-01
DAV:   3    -0.146812859696E+03   -0.97808E-02   -0.84808E-02  2812   0.147E+00    0.289E-01
DAV:   4    -0.146813936758E+03   -0.10771E-02   -0.11139E-02  3288   0.106E+00    0.147E-01
DAV:   5    -0.146813334111E+03    0.60265E-03   -0.17971E-03  3112   0.522E-01    0.448E-02
DAV:   6    -0.146813362619E+03   -0.28507E-04   -0.27402E-04  3304   0.112E-01    0.154E-02
DAV:   7    -0.146813380716E+03   -0.18097E-04   -0.33407E-05  2800   0.326E-02    0.443E-03
DAV:   8    -0.146813383959E+03   -0.32434E-05   -0.27053E-06  1672   0.254E-02    0.299E-03
DAV:   9    -0.146813387147E+03   -0.31880E-05   -0.71321E-06  1632   0.300E-02    0.330E-03
DAV:  10    -0.146813387493E+03   -0.34598E-06   -0.13378E-06  1240   0.176E-02
   1 F= -.14681339E+03 E0= -.14681339E+03  d E =-.222316E-20

ScBr2, as DFT relaxed it:
R3m; a 3.652, b 3.652, c 20.320, α 90.0, β 90.0, γ 120.0
Sc 3a 0.000 0.000 0.000
Br 3a 0.333 0.667 0.086
Br 3a 0.000 0.000 0.247
Sc has 6 Br at 2.74 Å.

The relaxation of ScBr2 on the coarser k-mesh, printed by the script:
step  energy/eV  volume/Å³  force/(eV/Å)  pressure/GPa  cycles
   1  -45.01923     84.295        0.2366         0.483      18
   2  -45.02814     82.613        0.2554         0.671      11
   3  -45.04911     78.978        0.2348         0.852      11
   4  -45.05508     76.491        0.0078         0.406      13
   5  -45.05749     78.836          0.05        -0.301      13
   6  -45.05836      78.25        0.0088         0.003      11

VASP's OSZICAR for ScBr2, on the final 7×8×4 k-mesh:
       N       E                     dE             d eps       ncg     rms          rms(c)
DAV:   1     0.202960690391E+03    0.20296E+03   -0.11747E+04 12952   0.984E+02
DAV:   2    -0.291188434246E+02   -0.23208E+03   -0.21550E+03 19188   0.363E+02
DAV:   3    -0.553847475411E+02   -0.26266E+02   -0.25926E+02 19992   0.131E+02
DAV:   4    -0.558273362895E+02   -0.44259E+00   -0.44101E+00 18144   0.164E+01
DAV:   5    -0.558456235167E+02   -0.18287E-01   -0.18282E-01 19464   0.315E+00
DAV:   6    -0.558458508795E+02   -0.22736E-03   -0.22733E-03 18192   0.373E-01    0.614E+00
DAV:   7    -0.456368555718E+02    0.10209E+02   -0.18091E+00 16800   0.182E+01    0.408E+00
DAV:   8    -0.449706274631E+02    0.66623E+00   -0.27132E+00 19704   0.173E+01    0.233E+00
DAV:   9    -0.450254947480E+02   -0.54867E-01   -0.22435E-01 19672   0.523E+00    0.155E+00
DAV:  10    -0.450454655993E+02   -0.19971E-01   -0.10538E-01 17286   0.242E+00    0.839E-01
DAV:  11    -0.450578355921E+02   -0.12370E-01   -0.34653E-02 19296   0.188E+00    0.545E-01
DAV:  12    -0.450580692049E+02   -0.23361E-03   -0.12520E-02 18032   0.150E+00    0.188E-01
DAV:  13    -0.450586138426E+02   -0.54464E-03   -0.84367E-04 14928   0.222E-01    0.831E-02
DAV:  14    -0.450588228863E+02   -0.20904E-03   -0.47588E-04 16560   0.155E-01    0.354E-02
DAV:  15    -0.450588159448E+02    0.69415E-05   -0.18151E-04 19480   0.127E-01    0.211E-02
DAV:  16    -0.450588187930E+02   -0.28482E-05   -0.20716E-05 17192   0.437E-02    0.913E-03
DAV:  17    -0.450588189013E+02   -0.10833E-06   -0.33671E-06 16488   0.150E-02
   1 F= -.45058819E+02 E0= -.45058819E+02  d E =-.131607E-08  mag=     1.0001

HoBr4, as DFT relaxed it:
C2/m; a 7.131, b 12.187, c 9.262, α 90.0, β 99.1, γ 90.0
Ho 4g 0.500 0.669 0.000
Br 8j 0.354 0.821 0.174
Br 4i 0.901 0.000 0.176
Br 4i 0.643 0.000 0.458
Ho has 6 Br at 2.77–2.79 Å; Br–Br contacts of 2.30 Å.

The relaxation of HoBr4 on the coarser k-mesh, printed by the script:
step   energy/eV  volume/Å³  force/(eV/Å)  pressure/GPa  cycles
   1  -185.91748    399.266        1.0741         0.569      10
   2  -185.93022    391.303        1.0683         0.757      11
   3  -186.14796    388.562        0.7251         0.543      11
   4  -186.25231    392.741        0.2994         0.231      12
   5  -186.28928    392.546        0.0705         0.069      12
   6  -186.29854    397.548        0.1949        -0.019      12
   7  -186.30269    398.176        0.0317        -0.089      12
   8  -186.30446      398.5        0.0315        -0.014      11
   9  -186.30489    397.428        0.0115         0.026      10

VASP's OSZICAR for HoBr4, on the final 4×4×3 k-mesh:
       N       E                     dE             d eps       ncg     rms          rms(c)
DAV:   1    -0.186311780993E+03   -0.18631E+03   -0.20733E+00  2536   0.864E+00    0.131E+00
DAV:   2    -0.186306656876E+03    0.51241E-02   -0.83682E-02  2648   0.176E+00    0.968E-01
DAV:   3    -0.186304525333E+03    0.21315E-02   -0.22027E-02  2736   0.600E-01    0.476E-01
DAV:   4    -0.186304884813E+03   -0.35948E-03   -0.19100E-03  2880   0.240E-01    0.909E-02
DAV:   5    -0.186304970235E+03   -0.85422E-04   -0.21266E-04  2816   0.746E-02    0.356E-02
DAV:   6    -0.186304975306E+03   -0.50706E-05   -0.20747E-05  2880   0.250E-02    0.118E-02
DAV:   7    -0.186304989818E+03   -0.14512E-04   -0.23845E-05  2080   0.209E-02    0.628E-03
DAV:   8    -0.186304991407E+03   -0.15895E-05   -0.22161E-06  1680   0.943E-03
   1 F= -.18630499E+03 E0= -.18630499E+03  d E =-.186375E-22

Ho2Br5, as DFT relaxed it:
P21/m; a 7.911, b 3.879, c 13.097, α 90.0, β 90.9, γ 90.0
Ho 2e 0.419 0.750 0.343
Ho 2e 0.903 0.750 0.848
Br 2e 0.691 0.750 0.511
Br 2e 0.056 0.750 0.312
Br 2e 0.356 0.750 0.122
Br 2e 0.857 0.750 0.074
Br 2e 0.352 0.750 0.721
Ho has 7 Br at 2.79–3.05 Å.

The relaxation of Ho2Br5 on the coarser k-mesh, printed by the script:
step   energy/eV  volume/Å³  force/(eV/Å)  pressure/GPa  cycles
   1  -288.79956    416.201        0.8249         2.363      11
   2  -288.80979    407.911        0.8431         2.723      11
   3  -289.12402    401.593        0.1453         0.501      13
   4  -289.13291    403.361        0.0316         0.026      11
   5  -289.13338    401.866        0.0104         0.001      10

VASP's OSZICAR for Ho2Br5, on the final 9×4×3 k-mesh:
       N       E                     dE             d eps       ncg     rms          rms(c)
DAV:   1    -0.289248414975E+03   -0.28925E+03   -0.38896E+00  8456   0.122E+01    0.254E+00
DAV:   2    -0.289183223724E+03    0.65191E-01   -0.17717E-01  8560   0.289E+00    0.138E+00
DAV:   3    -0.289175276388E+03    0.79473E-02   -0.93695E-02  8616   0.106E+00    0.961E-01
DAV:   4    -0.289175267415E+03    0.89730E-05   -0.65143E-03  8208   0.511E-01    0.786E-01
DAV:   5    -0.289175708410E+03   -0.44100E-03   -0.17979E-03  8320   0.219E-01    0.264E-01
DAV:   6    -0.289175230818E+03    0.47759E-03   -0.12085E-03  8808   0.138E-01    0.682E-02
DAV:   7    -0.289175227237E+03    0.35801E-05   -0.10258E-04  8216   0.523E-02    0.509E-02
DAV:   8    -0.289175224437E+03    0.28009E-05   -0.21707E-05  7184   0.187E-02
   1 F= -.28917522E+03 E0= -.28915017E+03  d E =-.501076E-01

SnBr4, as DFT relaxed it:
P21/c; a 10.219, b 6.902, c 10.337, α 90.0, β 101.9, γ 90.0
Sn 4e 0.753 0.920 0.129
Br 4e 0.812 0.091 0.941
Br 4e 0.945 0.577 0.818
Br 4e 0.687 0.915 0.568
Br 4e 0.564 0.413 0.694
Sn has 4 Br at 2.45–2.46 Å.

The relaxation of SnBr4 on the coarser k-mesh, printed by the script:
step   energy/eV  volume/Å³  force/(eV/Å)  pressure/GPa  cycles
   1  -321.07709    793.749        0.0288         -0.51      17
   2  -321.12755    777.979        0.0296        -0.435      10
   3  -321.22267    742.074        0.0214        -0.239      11
   4  -321.25114    713.966        0.0233         0.013      11
   5  -321.25109    711.221        0.0089         0.054       9
   6  -321.25147    713.327        0.0043         0.006      11

VASP's OSZICAR for SnBr4, on the final 4×3×3 k-mesh:
       N       E                     dE             d eps       ncg     rms          rms(c)
DAV:   1    -0.321293645961E+03   -0.32129E+03   -0.32761E+00  6032   0.171E+01    0.277E+00
DAV:   2    -0.321244621731E+03    0.49024E-01   -0.35238E-01  6200   0.797E+00    0.155E+00
DAV:   3    -0.321252878525E+03   -0.82568E-02   -0.13165E-01  6424   0.381E+00    0.844E-01
DAV:   4    -0.321254871918E+03   -0.19934E-02   -0.17953E-02  6024   0.763E-01    0.941E-01
DAV:   5    -0.321254442304E+03    0.42961E-03   -0.10599E-03  5968   0.707E-01    0.116E+00
DAV:   6    -0.321253958878E+03    0.48343E-03   -0.30094E-02  5216   0.742E-01    0.163E+00
DAV:   7    -0.321253337310E+03    0.62157E-03   -0.60805E-03  5920   0.790E-01    0.122E+00
DAV:   8    -0.321252615591E+03    0.72172E-03   -0.19724E-03  4992   0.193E-01    0.740E-01
DAV:   9    -0.321252528529E+03    0.87062E-04   -0.11068E-03  5904   0.179E-01    0.338E-01
DAV:  10    -0.321252521899E+03    0.66300E-05   -0.31819E-04  6072   0.915E-02    0.832E-02
DAV:  11    -0.321252509030E+03    0.12869E-04   -0.69117E-06  2904   0.377E-02    0.196E-02
DAV:  12    -0.321252500489E+03    0.85409E-05   -0.36915E-05  3712   0.355E-02    0.288E-02
DAV:  13    -0.321252490900E+03    0.95890E-05   -0.36955E-06  2280   0.493E-02    0.137E-02
DAV:  14    -0.321252485971E+03    0.49288E-05   -0.22612E-06  2280   0.257E-02
   1 F= -.32125249E+03 E0= -.32125249E+03  d E =-.136859E-15

Sn, as DFT relaxed it:
Fd-3m (origin choice 1); a 6.544, b 6.544, c 6.544, α 90.0, β 90.0, γ 90.0
Sn 8a 0.500 0.000 0.500
Sn has 4 neighbours at 2.83 Å.

The relaxation of Sn on the coarser k-mesh, printed by the script:
step  energy/eV  volume/Å³  force/(eV/Å)  pressure/GPa  cycles
   1  -48.57804     71.139             0        -0.654      14
   2  -48.58011     69.725             0         0.218      12
   3  -48.58028     70.062             0         0.001      14

VASP's OSZICAR for Sn, on the final 9×9×9 k-mesh:
       N       E                     dE             d eps       ncg     rms          rms(c)
DAV:   1    -0.485970211314E+02   -0.48597E+02   -0.60300E-01  2976   0.164E+01    0.584E-01
DAV:   2    -0.486042666966E+02   -0.72456E-02   -0.38818E-02  3168   0.290E+00    0.401E-01
DAV:   3    -0.486097991851E+02   -0.55325E-02   -0.14732E-02  2928   0.149E+00    0.181E-01
DAV:   4    -0.486102419720E+02   -0.44279E-03   -0.28128E-03  2960   0.611E-01    0.309E-02
DAV:   5    -0.486102638534E+02   -0.21881E-04   -0.28416E-04  3456   0.176E-01    0.381E-02
DAV:   6    -0.486102612181E+02    0.26353E-05   -0.11530E-06  2976   0.160E-02    0.360E-02
DAV:   7    -0.486102214446E+02    0.39773E-04   -0.11948E-05  2960   0.109E-01    0.552E-03
DAV:   8    -0.486102307682E+02   -0.93236E-05   -0.28069E-06  3120   0.652E-02    0.463E-03
DAV:   9    -0.486102284939E+02    0.22743E-05   -0.89901E-08  2064   0.985E-03    0.262E-03
DAV:  10    -0.486102291471E+02   -0.65319E-06   -0.61877E-08  1952   0.871E-03    0.159E-03
DAV:  11    -0.486102281164E+02    0.10307E-05   -0.21577E-08  1872   0.566E-03    0.164E-04
DAV:  12    -0.486102280390E+02    0.77396E-07   -0.12748E-08  1824   0.137E-03
   1 F= -.48610228E+02 E0= -.48609965E+02  d E =-.526830E-03

The lowest of them:
Cmcm; a 3.963, b 12.695, c 9.019, α 90.0, β 90.0, γ 90.0
Gd 4c 0.000 0.257 0.750
Br 8f 0.500 0.146 0.934
Br 4c 0.500 0.417 0.750
Gd has 8 Br at 2.83–3.10 Å.

The lowest states of the two searches for HoBr3, in the potential:
group  atoms  Å³/atom  meV/atom
R-3        8    34.62       0.0
R-3        8    34.62       0.0
P-31c     16    34.60       0.0
P-31c     16    34.62       0.0
P-1       24    34.67       0.1
P-1       16    34.71       0.1
P-1       16    34.72       0.1
P-1       24    34.74       0.1
C2/m       8    34.81       0.2
C2/m       8    34.80       0.2
P-1       24    34.68       0.3
P1        24    34.69       0.3

The lowest of them:
R-3; a 7.127, b 7.127, c 18.889, α 90.0, β 90.0, γ 120.0
Ho 6c 0.667 0.333 0.167
Br 18f 0.690 0.667 0.250
Ho has 6 Br at 2.78 Å.

The lowest states of the two searches for ScBr3, in the potential:
group  atoms  Å³/atom  meV/atom
R-3        8    29.65       0.0
R-3        8    29.66       0.0
P-31c     16    29.66       0.0
P-31c     16    29.64       0.0
P312      24    29.70       0.8
P312      24    29.70       0.8
P-1       16    29.80       0.9
P-1       16    29.80       0.9
Cmc21     16    29.81       1.2
Cc        16    29.81       1.2
P1        24    29.79       1.4
C2        24    29.80       1.6

The lowest of them:
R-3; a 6.637, b 6.637, c 18.658, α 90.0, β 90.0, γ 120.0
Sc 6c 0.000 0.000 0.166
Br 18f 0.684 0.666 0.085
Sc has 6 Br at 2.64 Å.

The lowest states of the two searches for SnBr2, in the potential:
group  atoms  Å³/atom  meV/atom
Pnma      12    30.34       0.0
Pnma      12    30.33       0.0
P63/m     18    30.84       3.5
P63/m     18    30.84       3.5
Pnma      12    29.83       6.7
Pnma      12    29.83       6.7
P21/c     24    31.30       7.3
C2/c      12    31.04       7.7
C2/c      12    31.04       7.7
P21/c     24    31.42       8.5
P21/c     24    31.67       9.3
C2/m      12    30.94      10.0

The lowest of them:
Pnma; a 8.380, b 4.170, c 10.418, α 90.0, β 90.0, γ 90.0
Sn 4c 0.628 0.750 0.667
Br 4c 0.331 0.750 0.551
Br 4c 0.487 0.250 0.817
Sn has 5 Br at 2.76–3.11 Å.
